# Carrier masses: Ca2Hf3Se8S24, polymorph S6

The nominal charges in Ca2Hf3Se8S24 are Ca +2, Hf +4, Se +4 and S -2.

Band edges (VASP, r²SCAN without spin–orbit coupling; interpolated by BoltzTraP2)
| State | Share that it stands for at 300 K | k-points | Valence top (eV) | Conduction bottom (eV) | Gap (eV) | Fit's miss at held-out points (meV) |
| --- | --- | --- | --- | --- | --- | --- |
| S6 | 1.00 | 76 | 3.267 | 4.786 | 1.519 | 2.2 |

Effective masses at 300 K and a net doping of 10¹⁷ per cm³, in mₑ (BoltzTraP2; the conductivity mass is the harmonic mean of three perpendicular axes; k and [u v w], a lattice direction within 8°, refer to the cell that was run, which may be oblique and unlike the conventional one, and directions in round brackets are Cartesian in its frame; ± is the largest change with a tenth of the k-points left out)
| State | Carriers | Edge's character in the run that relaxed the cell | Edge at k | Valleys there, with spin | Band's width (eV) | Conductivity mass | Lightest | Heaviest | Density-of-states mass |
| --- | --- | --- | --- | --- | --- | --- | --- | --- | --- |
| S6 | holes | Se p 64%, S p 28% | (0.5, 0.5, 0.5) | 2 | 0.13 | 6.40 ± 0.04 | 2.7 along [−1 1 0] | 23 along [−1 −2 2] | 5.9 |
| S6 | electrons | S p 61%, S s 12% | (0, 0, 0.5) | 2 | 0.08 | 12.4 ± 0.3 | 8.1 along (0.65, 0.74, 0.15) | 23 along [−2 2 −1] | 8.0 |

The undoped crystal, with the gap for atoms at rest widened by 1.03 eV, as the dielectric-dependent hybrid of r²SCAN widens it
| State | T (K) | Gap (eV) | N_c (per cm³) | N_v (per cm³) | Carriers of each kind (per cm³) |
| --- | --- | --- | --- | --- | --- |
| S6 | 300 | 2.55 | 5.6×10²⁰ | 3.6×10²⁰ | 0.16 |
| S6 | 600 | 2.55 | 1.1×10²¹ | 7.9×10²⁰ | 1.8×10¹⁰ |
| S6 | 900 | 2.55 | 1.6×10²¹ | 1.2×10²¹ | 9.7×10¹³ |

No mobility from the Boltzmann equation
For holes: The holes' conductivity mass is over 3 electron masses, so they would go only about an atomic spacing between collisions, and band transport doesn't describe them.
For electrons: The electrons' conductivity mass is over 3 electron masses, so they would go only about an atomic spacing between collisions, and band transport doesn't describe them.

Wall time and hardware
VASP, r²SCAN, the density and the bands at 76 k-points, with their fit; 37 atoms; 2611 s on 16 CPUs (AMD EPYC)
BoltzTraP2, four fits of the bands with their transport sums; 37 atoms; 15 s on 4 CPUs (AMD EPYC)
BoltzTraP2, one fit with the sums for the Hall factor; 37 atoms; 11 s on 16 CPUs (Intel Xeon @ 2.80GHz)
